# Phonons of S2 in DFT: TiBe2Se3O10

Calculated with VASP (r²SCAN+rVV10) and phonopy.

## The displacements

| Run | Atom | Displacement (Å) | Energy above the undisplaced cell (meV) | Restoring force over displacement (eV/Å²) | Electronic steps |
| --- | --- | --- | --- | --- | --- |
| 1 | Be 1 | 0.0161 −0.0119 −0.0001 | 2.49 | 12.621 | 12 |
| 2 | Be 1 | 0.0012 0.0170 −0.0105 | 3.46 | 16.869 | 11 |
| 3 | Be 1 | 0.0048 0.0162 0.0106 | 2.40 | 11.462 | 11 |
| 4 | Be 7 | 0.0161 −0.0119 −0.0001 | 2.62 | 13.386 | 11 |
| 5 | Be 7 | 0.0012 0.0170 −0.0105 | 2.44 | 12.335 | 11 |
| 6 | Be 7 | 0.0048 0.0162 0.0106 | 3.51 | 17.366 | 11 |
| 7 | O 13 | 0.0161 −0.0119 −0.0001 | 3.66 | 16.989 | 12 |
| 8 | O 13 | 0.0012 0.0170 −0.0105 | 2.55 | 15.411 | 10 |
| 9 | O 13 | 0.0048 0.0162 0.0106 | 1.80 | 10.898 | 11 |
| 10 | O 19 | 0.0161 −0.0119 −0.0001 | 1.25 | 6.624 | 12 |
| 11 | O 19 | 0.0012 0.0170 −0.0105 | 2.54 | 12.526 | 11 |
| 12 | O 19 | 0.0048 0.0162 0.0106 | 5.95 | 29.968 | 11 |
| 13 | O 25 | 0.0161 −0.0119 −0.0001 | 4.89 | 23.933 | 11 |
| 14 | O 25 | 0.0012 0.0170 −0.0105 | 1.97 | 10.614 | 11 |
| 15 | O 25 | 0.0048 0.0162 0.0106 | 2.08 | 9.570 | 11 |
| 16 | O 31 | 0.0161 −0.0119 −0.0001 | 4.19 | 22.118 | 11 |
| 17 | O 31 | 0.0012 0.0170 −0.0105 | 1.19 | 7.229 | 11 |
| 18 | O 31 | 0.0048 0.0162 0.0106 | 1.53 | 8.400 | 11 |
| 19 | O 37 | 0.0161 −0.0119 −0.0001 | 2.51 | 11.725 | 11 |
| 20 | O 37 | 0.0012 0.0170 −0.0105 | 4.79 | 26.034 | 11 |
| 21 | O 37 | 0.0048 0.0162 0.0106 | 4.33 | 21.955 | 11 |
| 22 | O 43 | 0.0161 −0.0119 −0.0001 | 2.87 | 14.381 | 11 |
| 23 | O 43 | 0.0012 0.0170 −0.0105 | 5.27 | 26.047 | 12 |
| 24 | O 43 | 0.0048 0.0162 0.0106 | 2.29 | 11.277 | 12 |
| 25 | O 49 | 0.0161 −0.0119 −0.0001 | 1.92 | 9.211 | 11 |
| 26 | O 49 | 0.0012 0.0170 −0.0105 | 1.97 | 8.903 | 11 |
| 27 | O 49 | 0.0048 0.0162 0.0106 | 4.13 | 19.025 | 11 |
| 28 | O 55 | 0.0161 −0.0119 −0.0001 | 5.02 | 25.064 | 10 |
| 29 | O 55 | 0.0012 0.0170 −0.0105 | 1.12 | 5.634 | 11 |
| 30 | O 55 | 0.0048 0.0162 0.0106 | 3.15 | 16.174 | 10 |
| 31 | O 61 | 0.0161 −0.0119 −0.0001 | 3.63 | 17.078 | 11 |
| 32 | O 61 | 0.0012 0.0170 −0.0105 | 3.91 | 18.075 | 12 |
| 33 | O 61 | 0.0048 0.0162 0.0106 | 1.24 | 7.472 | 11 |
| 34 | O 67 | 0.0161 −0.0119 −0.0001 | 1.02 | 5.206 | 12 |
| 35 | O 67 | 0.0012 0.0170 −0.0105 | 3.10 | 16.607 | 10 |
| 36 | O 67 | 0.0048 0.0162 0.0106 | 6.31 | 31.246 | 10 |
| 37 | Ti 73 | 0.0161 −0.0119 −0.0001 | 6.37 | 33.682 | 10 |
| 38 | Ti 73 | 0.0012 0.0170 −0.0105 | 4.05 | 18.454 | 12 |
| 39 | Ti 73 | 0.0048 0.0162 0.0106 | 4.44 | 21.721 | 10 |
| 40 | Se 79 | 0.0161 −0.0119 −0.0001 | 5.49 | 29.539 | 11 |
| 41 | Se 79 | 0.0012 0.0170 −0.0105 | 6.30 | 29.288 | 11 |
| 42 | Se 79 | 0.0048 0.0162 0.0106 | 7.65 | 36.533 | 12 |
| 43 | Se 85 | 0.0161 −0.0119 −0.0001 | 7.29 | 34.407 | 11 |
| 44 | Se 85 | 0.0012 0.0170 −0.0105 | 7.01 | 35.166 | 11 |
| 45 | Se 85 | 0.0048 0.0162 0.0106 | 7.83 | 38.517 | 12 |
| 46 | Se 91 | 0.0161 −0.0119 −0.0001 | 6.59 | 33.043 | 11 |
| 47 | Se 91 | 0.0012 0.0170 −0.0105 | 7.68 | 37.300 | 12 |
| 48 | Se 91 | 0.0048 0.0162 0.0106 | 7.01 | 36.608 | 12 |
| 49 | Be 1 | −0.0161 0.0119 0.0001 | 2.48 | 12.212 | 11 |
| 50 | Be 1 | −0.0012 −0.0170 0.0105 | 3.24 | 16.603 | 12 |
| 51 | Be 1 | −0.0048 −0.0162 −0.0106 | 2.18 | 11.443 | 11 |
| 52 | Be 7 | −0.0161 0.0119 0.0001 | 2.72 | 13.316 | 12 |
| 53 | Be 7 | −0.0012 −0.0170 0.0105 | 2.54 | 12.564 | 11 |
| 54 | Be 7 | −0.0048 −0.0162 −0.0106 | 3.46 | 17.567 | 10 |
| 55 | O 13 | −0.0161 0.0119 0.0001 | 3.34 | 18.024 | 11 |
| 56 | O 13 | −0.0012 −0.0170 0.0105 | 3.46 | 14.665 | 12 |
| 57 | O 13 | −0.0048 −0.0162 −0.0106 | 2.62 | 11.215 | 12 |
| 58 | O 19 | −0.0161 0.0119 0.0001 | 1.43 | 6.744 | 11 |
| 59 | O 19 | −0.0012 −0.0170 0.0105 | 2.35 | 11.900 | 11 |
| 60 | O 19 | −0.0048 −0.0162 −0.0106 | 6.32 | 31.346 | 12 |
| 61 | O 25 | −0.0161 0.0119 0.0001 | 5.02 | 25.606 | 11 |
| 62 | O 25 | −0.0012 −0.0170 0.0105 | 2.37 | 11.058 | 12 |
| 63 | O 25 | −0.0048 −0.0162 −0.0106 | 1.80 | 9.863 | 12 |
| 64 | O 31 | −0.0161 0.0119 0.0001 | 4.30 | 20.323 | 11 |
| 65 | O 31 | −0.0012 −0.0170 0.0105 | 1.67 | 7.043 | 11 |
| 66 | O 31 | −0.0048 −0.0162 −0.0106 | 1.85 | 8.484 | 11 |
| 67 | O 37 | −0.0161 0.0119 0.0001 | 2.24 | 12.052 | 12 |
| 68 | O 37 | −0.0012 −0.0170 0.0105 | 5.21 | 23.961 | 12 |
| 69 | O 37 | −0.0048 −0.0162 −0.0106 | 4.21 | 20.720 | 12 |
| 70 | O 43 | −0.0161 0.0119 0.0001 | 3.03 | 15.038 | 11 |
| 71 | O 43 | −0.0012 −0.0170 0.0105 | 5.50 | 27.801 | 11 |
| 72 | O 43 | −0.0048 −0.0162 −0.0106 | 2.19 | 11.087 | 11 |
| 73 | O 49 | −0.0161 0.0119 0.0001 | 1.75 | 9.099 | 11 |
| 74 | O 49 | −0.0012 −0.0170 0.0105 | 1.65 | 9.163 | 11 |
| 75 | O 49 | −0.0048 −0.0162 −0.0106 | 3.77 | 20.518 | 11 |
| 76 | O 55 | −0.0161 0.0119 0.0001 | 5.32 | 26.582 | 10 |
| 77 | O 55 | −0.0012 −0.0170 0.0105 | 1.14 | 5.668 | 12 |
| 78 | O 55 | −0.0048 −0.0162 −0.0106 | 3.46 | 16.901 | 10 |
| 79 | O 61 | −0.0161 0.0119 0.0001 | 3.03 | 16.237 | 12 |
| 80 | O 61 | −0.0012 −0.0170 0.0105 | 3.49 | 18.931 | 12 |
| 81 | O 61 | −0.0048 −0.0162 −0.0106 | 1.72 | 7.354 | 12 |
| 82 | O 67 | −0.0161 0.0119 0.0001 | 1.08 | 5.309 | 11 |
| 83 | O 67 | −0.0012 −0.0170 0.0105 | 3.52 | 16.487 | 10 |
| 84 | O 67 | −0.0048 −0.0162 −0.0106 | 6.76 | 34.128 | 10 |
| 85 | Ti 73 | −0.0161 0.0119 0.0001 | 6.78 | 32.085 | 10 |
| 86 | Ti 73 | −0.0012 −0.0170 0.0105 | 3.41 | 18.857 | 11 |
| 87 | Ti 73 | −0.0048 −0.0162 −0.0106 | 4.32 | 22.080 | 10 |
| 88 | Se 79 | −0.0161 0.0119 0.0001 | 6.23 | 29.112 | 12 |
| 89 | Se 79 | −0.0012 −0.0170 0.0105 | 5.60 | 30.202 | 11 |
| 90 | Se 79 | −0.0048 −0.0162 −0.0106 | 6.26 | 33.086 | 11 |
| 91 | Se 85 | −0.0161 0.0119 0.0001 | 6.87 | 36.409 | 11 |
| 92 | Se 85 | −0.0012 −0.0170 0.0105 | 6.55 | 32.625 | 11 |
| 93 | Se 85 | −0.0048 −0.0162 −0.0106 | 7.06 | 35.983 | 11 |
| 94 | Se 91 | −0.0161 0.0119 0.0001 | 6.15 | 30.702 | 11 |
| 95 | Se 91 | −0.0012 −0.0170 0.0105 | 7.70 | 39.636 | 11 |
| 96 | Se 91 | −0.0048 −0.0162 −0.0106 | 7.59 | 36.383 | 11 |

## The run that the report quotes

```
DAV:   5    -0.916127302717E+03    0.50566E-02   -0.23828E-02  1376   0.114E+00    0.334E-01
DAV:   6    -0.916126917427E+03    0.38529E-03   -0.16366E-02  1400   0.608E-01    0.146E-01
DAV:   7    -0.916126656858E+03    0.26057E-03   -0.21307E-03  1376   0.276E-01    0.578E-02
DAV:   8    -0.916126676833E+03   -0.19975E-04   -0.70535E-04  1416   0.969E-02    0.282E-02
DAV:   9    -0.916126684929E+03   -0.80959E-05   -0.56607E-05  1352   0.421E-02    0.207E-02
DAV:  10    -0.916126679492E+03    0.54376E-05   -0.35988E-06   648   0.211E-02    0.117E-02
DAV:  11    -0.916126678406E+03    0.10861E-05   -0.23663E-05  1024   0.213E-02
   1 F= -.91612668E+03 E0= -.91612668E+03  d E =-.679722E-13
```

```
  FREE ENERGIE OF THE ION-ELECTRON SYSTEM (eV)
  ---------------------------------------------------
  free  energy   TOTEN  =      -916.12667841 eV

  energy  without entropy=     -916.12667841  energy(sigma->0) =     -916.12667841
 POSITION                                       TOTAL-FORCE (eV/Angst)
 -----------------------------------------------------------------------------------
      4.09860      2.30115      1.64560        -0.009148      0.000861     -0.002072
      9.01026      2.29244      1.64077        -0.000532     -0.011565      0.001400
      5.26831      8.70866      1.67121        -0.000526     -0.007413      0.000760
     10.17997      8.69994      1.66638        -0.001500     -0.004347      0.000569
      3.64963      5.70198     -4.47929        -0.000748     -0.005083     -0.000199
      8.56129      5.69327     -4.48412        -0.001459      0.001508     -0.008939
      6.01874      8.36692      4.42169         0.002671     -0.003936     -0.004320
      8.14202     -1.05597     -1.75926         0.004321     -0.000787     -0.001613
      4.40006      5.36025     -1.72882         0.000682     -0.000839      0.000339
      9.31172      5.35153     -1.73365        -0.046919     -0.021320      0.013634
      5.56977     11.76775     -1.70321         0.022744     -0.000370     -0.018574
      9.76070      1.95071      4.39125         0.002185     -0.006697     -0.005125
      2.54682      2.18020      0.98478         0.005358      0.013123     -0.005075
      7.45848      2.17148      0.97995         0.003706      0.028602     -0.007497
      3.71653      8.58770      1.01039         0.001782      0.033202     -0.009961
      8.62819      8.57898      1.00556         0.004505      0.023331     -0.005861
      4.88624     14.99520      1.03600         0.001876      0.024075     -0.007931
      7.00951      5.57231     -5.14495         0.004479      0.024901     -0.003979
      5.50901      6.82683      4.36553         0.007661      0.005117      0.010132
      7.63228     -2.59606     -1.81541         0.005419      0.000479      0.005104
      3.89033      3.82016     -1.78497         0.007229      0.001506      0.005186
      8.80199      3.81144     -1.78980         0.010178      0.010395      0.006742
      5.06004     10.22766     -1.75936         0.000863      0.002339      0.011656
      9.97170     10.21895     -1.76419         0.004385      0.009820      0.010652
      4.62379     12.62416     -2.82442         0.075707     -0.091388      0.037644
      8.81472      2.80711      3.27004        -0.001602      0.002391     -0.014935
      5.07277      9.22333      3.30048        -0.001323      0.001456     -0.014853
      7.19604     -0.19957     -2.88047        -0.001188      0.000356     -0.015586
      3.45409      6.21665     -2.85003        -0.000971      0.000461     -0.016207
      8.36575      6.20794     -2.85486         0.012556     -0.007322     -0.010418
      3.69471      6.25263      2.52260         0.027531      0.015847     -0.012210
      8.60637      6.24391      2.51777         0.015203      0.009966     -0.011344
      4.86442     12.66013      2.54821         0.016537      0.010099     -0.007694
      6.98769      3.23724     -3.63274         0.021113      0.009105     -0.004956
      3.24574      9.65346     -3.60229         0.014870      0.013028     -0.001357
      7.43667     -0.16359      2.49216         0.006477      0.014216     -0.013109
      2.21056     11.81947     -2.14623        -0.221113     -0.501468      0.135978
      7.12222     11.81075     -2.15107        -0.000100      0.010631     -0.012504
      2.65954      8.41864      3.97866        -0.001770      0.012249     -0.014195
      7.57120      8.40992      3.97383        -0.002280      0.010490     -0.014281
      1.04086      5.41196     -2.17184        -0.002747      0.011022     -0.015632
      5.95252      5.40325     -2.17668         0.000860      0.012302     -0.015766
      6.00373      7.24110      1.76901         0.007642      0.002930     -0.006611
     10.91539      7.23238      1.76418         0.000946     -0.002022     -0.002285
      4.38505      4.23442     -4.38150         0.001703     -0.000608     -0.002691
      9.29671      4.22571     -4.38633         0.005492      0.002388      0.003499
      4.83403      0.83359      1.74340         0.000227     -0.006436     -0.001257
      9.74569      0.82488      1.73857        -0.000118      0.008821     -0.004845
      3.24205     13.80947     -0.80067         0.019815     -0.052511      0.166886
      8.15371     13.80076     -0.80551        -0.012699     -0.011196     -0.000385
      0.90263      0.99447     -0.85189        -0.013184     -0.013000     -0.001748
      5.81429      0.98575     -0.85673        -0.014099     -0.010266     -0.004351
      2.07234      7.40197     -0.82628        -0.014449     -0.007428     -0.007353
      6.98400      7.39325     -0.83112        -0.012104     -0.012403     -0.003022
      3.09035     -0.40228     -0.32427         0.003458      0.002402      0.005451
      8.00201     -0.41100     -0.32911         0.003935      0.002135      0.001886
      4.26006      6.00522     -0.29866         0.009046      0.001937     -0.002009
      9.17172      5.99650     -0.30350         0.025112     -0.004345     -0.017525
      5.42977     12.41272     -0.27305         0.002672     -0.001861     -0.003013
     10.34143     12.40401     -0.27789         0.004326      0.003648      0.005692
      5.06628      3.32788      0.95921        -0.012825      0.000927      0.028155
      9.97794      3.31916      0.95437        -0.011670      0.005458      0.023750
      6.23599      9.73538      0.98482        -0.014871      0.002317      0.027323
     11.14765      9.72667      0.97998        -0.014516      0.000457      0.027447
      4.61730      6.72871     -5.16569        -0.015267      0.001635      0.028453
      8.80823     -3.08834      0.92876        -0.020757     -0.004370      0.026934
      2.14447      4.83696      0.83889         0.006007      0.009081     -0.018970
      7.05613      4.82824      0.83406         0.010680      0.012885     -0.009839
      3.31418     11.24446      0.86450         0.005421      0.013119     -0.015826
      8.22584     11.23575      0.85967         0.006588      0.006988     -0.009243
      1.69550      8.23779     -5.28601         0.005623      0.005782     -0.009510
      5.88643     -1.57926      0.80845         0.004918      0.005261     -0.009423
      3.01623      6.55732      0.70170         0.003350     -0.031770      0.025393
      7.92789      6.54860      0.69686        -0.006803     -0.011434      0.023633
      4.18593     12.96482      0.72731         0.014522     -0.006347      0.039521
      9.09759     12.95610      0.72247         0.008100     -0.014184      0.005533
      1.84652      0.14981      0.67609         0.012300     -0.009536     -0.002167
      6.75818      0.14110      0.67125         0.014155     -0.016220      0.016659
      1.58643      3.41344      0.09734         0.010006     -0.014217      0.011354
      6.49809      3.40473      0.09250         0.000941     -0.031878     -0.002599
      2.75613      9.82095      0.12295         0.003737     -0.047224      0.006042
      7.66779      9.81223      0.11811         0.005576     -0.025374     -0.006915
      3.92584     16.22845      0.14856         0.005666     -0.022339     -0.006730
      5.32838     -3.00278      0.06689         0.005315     -0.026052     -0.006195
      5.35686      6.05802      2.86506        -0.041169     -0.009897     -0.004982
     10.26852      6.04930      2.86023        -0.021953     -0.003220      0.000622
      3.73818      3.05134     -3.28545        -0.023973     -0.004781     -0.000938
      8.64984      3.04263     -3.29028        -0.030992     -0.011954     -0.006568
      4.90789      9.45885     -3.25984        -0.015489     -0.005452     -0.010026
      9.09882     -0.35820      2.83462         0.000578     -0.033561     -0.000272
      3.03609     13.23337     -2.39317         0.108278      0.689190     -0.372096
      7.22826      3.43328      3.69074        -0.000759      0.003652      0.019825
      3.48631      9.84950      3.72119        -0.000489      0.003584      0.022240
      5.60958      0.42660     -2.45976        -0.000717      0.006242      0.022253
      1.86762      6.84282     -2.42932        -0.000747      0.004774      0.024188
      6.77928      6.83411     -2.43415        -0.003451      0.005932      0.023055
 -----------------------------------------------------------------------------------
    total drift:                               -0.008734     -0.005430     -0.000933
```

## Frequencies at the wave vectors that the supercell holds, in THz

(−0.167, −0.333, 0.333): 1.82 2.26 2.93 3.24 3.42 3.67 4.16 4.38 4.68 5.33 5.46 5.95 6.34 6.54 6.79 7.58 8.00 8.61 8.96 9.64 10.05 10.41 11.25 11.58 11.98 12.37 12.87 13.44 13.79 14.41 14.65 15.51 17.28 18.41 18.87 19.67 20.54 20.94 21.23 21.95 22.41 22.90 23.31 25.03 26.40 26.84 28.95 29.65

(−0.333, 0.333, −0.333): 1.85 2.26 2.99 3.22 3.65 3.82 4.20 4.48 4.86 5.11 5.73 5.81 6.35 6.73 6.91 7.51 8.30 8.57 8.93 9.26 9.85 10.46 11.05 11.58 11.92 12.41 12.72 12.98 13.77 14.30 14.79 15.44 16.82 18.39 19.18 19.62 20.51 21.13 21.47 21.73 22.47 23.16 24.00 24.93 25.88 26.89 28.81 29.65

(0.500, 0.000, 0.000): 2.08 2.45 2.75 3.30 3.32 4.11 4.29 4.46 4.65 4.97 5.55 6.20 6.38 6.91 7.15 7.61 8.09 8.48 8.70 9.59 9.88 10.17 10.75 11.44 11.58 11.93 12.62 13.05 13.69 14.34 14.83 15.30 16.66 18.33 18.98 19.73 20.62 21.21 21.69 22.37 22.62 23.27 23.78 24.37 25.60 27.08 29.40 29.65
